# A search for the first reaction for S7: SrSn3PbTe9

Its self-consistent runs, the preliminary ones and those for corrections included. Energies and band edges depend on the cutoff and k-points, and different programs and functionals share no zero
| Program | Functional | Cutoff (eV) | Cell | Å³/atom | k-points | Energy (eV) | Pressure (GPa) | Largest force (eV/Å) |
| --- | --- | --- | --- | --- | --- | --- | --- | --- |
| VASP | r2scan+rvv10 (spin) | 500 | Sn5Te7 | 32.550 | 5 | −301.05862 |  | 0.2326 |
| VASP | r2scan+rvv10 | 600 | Sn5Te7 | 31.373 | 5 | −301.19596 | 0.076 | 0.0212 |
| VASP | r2scan+rvv10 | 600 | Sn5Te7 | 31.373 | 16 | −301.09207 | 0.128 | 0.0827 |
| VASP | r2scan+rvv10 | 600 | Sn5Te7 | 31.373 | 24 | −301.08812 | 0.172 | 0.0867 |
| VASP | r2scan+rvv10 | 600 | Sn5Te7 | 32.011 | 24 | −301.17695 | −0.008 | 0.0030 |
| VASP | r2scan+rvv10 (spin) | 500 | Sr1Te1 | 37.792 | 8 | −48.85987 |  | 0.0000 |
| VASP | r2scan+rvv10 | 600 | Sr1Te1 | 37.225 | 8 | −48.86227 | −0.003 | 0.0000 |
| VASP | r2scan+rvv10 | 600 | Sr1Te1 | 37.225 | 20 | −48.87360 | −0.071 | 0.0000 |
| VASP | r2scan+rvv10 (spin) | 500 | Sn1Te5Pb4 | 34.786 | 4 | −377.39932 |  | 0.1101 |
| VASP | r2scan+rvv10 | 600 | Sn1Te5Pb4 | 33.585 | 4 | −377.48116 | −0.010 | 0.0070 |
| VASP | r2scan+rvv10 | 600 | Sn1Te5Pb4 | 33.585 | 14 | −377.29503 | 0.330 | 0.0281 |
| VASP | r2scan+rvv10 (spin) | 500 | Te1Pb1 | 34.995 | 8 | −81.78217 |  | 0.0000 |
| VASP | r2scan+rvv10 | 600 | Te1Pb1 | 34.299 | 8 | −81.78840 | 0.060 | 0.0000 |
| VASP | r2scan+rvv10 | 600 | Te1Pb1 | 34.299 | 20 | −81.79851 | 0.003 | 0.0000 |
| VASP | r2scan+rvv10 (spin) | 500 | Sn3Te4 | 33.362 | 5 | −175.69430 |  | 0.2524 |
| VASP | r2scan+rvv10 | 600 | Sn3Te4 | 31.983 | 8 | −175.70281 | −0.030 | 0.0099 |
| VASP | r2scan+rvv10 | 600 | Sn3Te4 | 31.983 | 30 | −175.67772 | 0.106 | 0.1061 |
| VASP | r2scan+rvv10 (spin) | 500 | Sr4Sn4O12 | 13.254 | 10 | −295.82274 |  | 0.0268 |
| VASP | r2scan+rvv10 | 600 | Sr4Sn4O12 | 13.162 | 8 | −295.82624 | −0.027 | 0.0015 |
| VASP | r2scan+rvv10 | 600 | Sr4Sn4O12 | 13.162 | 24 | −295.82972 | −0.007 | 0.0028 |
| VASP | r2scan+rvv10 (spin) | 500 | Sn4Te5 | 32.768 | 5 | −225.82507 |  | 0.0336 |
| VASP | r2scan+rvv10 | 600 | Sn4Te5 | 31.645 | 7 | −225.88027 | −0.003 | 0.0046 |
| VASP | r2scan+rvv10 | 600 | Sn4Te5 | 31.645 | 27 | −225.80692 | 0.174 | 0.1359 |
| VASP | r2scan+rvv10 (spin) | 500 | Sr2Sn2O6 | 13.269 | 13 | −147.87384 |  | 0.0386 |
| VASP | r2scan+rvv10 | 600 | Sr2Sn2O6 | 13.169 | 8 | −147.87145 | 0.044 | 0.0027 |
| VASP | r2scan+rvv10 | 600 | Sr2Sn2O6 | 13.169 | 33 | −147.87684 | 0.020 | 0.0053 |
| VASP | r2scan+rvv10 (spin) | 500 | Sn7Te10 | 32.587 | 5 | −426.62160 |  | 0.2910 |
| VASP | r2scan+rvv10 | 600 | Sn7Te10 | 31.490 | 5 | −426.76500 | −0.048 | 0.0054 |
| VASP | r2scan+rvv10 | 600 | Sn7Te10 | 31.490 | 14 | −426.65153 | 0.007 | 0.1332 |
| VASP | r2scan+rvv10 | 600 | Sn7Te10 | 31.928 | 14 | −426.73567 | 0.035 | 0.0258 |
| VASP | r2scan+rvv10 (spin) | 500 | Sr4Te5Pb1 | 36.928 | 6 | −277.21488 |  | 0.0072 |
| VASP | r2scan+rvv10 | 600 | Sr4Te5Pb1 | 36.641 | 6 | −277.22278 | −0.007 | 0.0011 |
| VASP | r2scan+rvv10 | 600 | Sr4Te5Pb1 | 36.641 | 15 | −277.22789 | −0.014 | 0.0031 |
